# Thermal conductivity of the lattice: TiMn2Se4O2, polymorph S26

The nominal charges in TiMn2Se4O2 are Ti +4, Mn +4, Se -2 and O -2.

Thermal conductivity of the lattice of polymorph S26, from three-phonon and isotope scattering in the learned potential (phono3py, relaxation times, with the terms between branches)
| T (K) | Mean over directions (W/(m K)) | Share from coherence between branches |
| --- | --- | --- |
| 100 | 2.16 | 10% |
| 200 | 1.42 | 22% |
| 300 | 1.15 | 31% |
| 600 | 0.839 | 49% |
| 900 | 0.723 | 59% |

At 300 K, in W/(m K)
| Mean | Error bar | Along a | Along b | Along c | Mean with 30 nm grains |
| --- | --- | --- | --- | --- | --- |
| 1.15 | ±0.13 | 0.801 | 2.15 | 0.568 | 0.992 |

Sources of the error bar of S26, added in quadrature
| Source | Arithmetic | Change (W/(m K)) |
| --- | --- | --- |
| Mesh, carried on to an endless one | (1.148 − 1.109)/(∛(392/150) − 1) | 0.103 |
| Range of the constants | 1.185 − 1.109 | 0.076 |

Diffusivity κ/C and effusivity √(κC) of S26, from the mean conductivity and the harmonic heat capacity
| T (K) | κ (W/(m K)) | C (MJ/(m³ K)) | Diffusivity (mm²/s) | Effusivity (W √s/(m² K)) |
| --- | --- | --- | --- | --- |
| 100 | 2.16 | 1.28 | 1.69 | 1660 |
| 300 | 1.15 | 1.95 | 0.588 | 1500 |
| 600 | 0.839 | 2.12 | 0.395 | 1330 |

The modes of S26 at 300 K, with medians weighted by the heat carried as particles
| Median frequency (THz) | Speed (km/s) | Lifetime (ps) | Mean free path (nm) |
| --- | --- | --- | --- |
| 2.3 | 1.87 | 1.5 | 2.5 |

Anharmonicity of S26
| T (K) | Width ÷ frequency, capped at 100%, mean by heat capacity | Heat capacity in overdamped modes | Anharmonic share of the rms force |
| --- | --- | --- | --- |
| 100 | 1.7% | 0.0% | 19% |
| 300 | 5.0% | 0.0% | 38% |
| 600 | 9.7% | 0.0% | 67% |

Limits and warnings
The bar is the mean's alone, and covers the mesh and the range of the third-order constants, but those constants weren't tested against DFT for S26. It doesn't cover the harmonic supercell's size, four-phonon scattering, the shift of frequencies with temperature or defects, which may matter more.
A screw axis or glide plane pairs bands on the zone's faces. Where the mesh has points there, their heat can be counted as coherence, so that share may be too high and the particle part too low. The total is hardly affected, but the figures for grains and free paths rest on the particle part.
This is the lattice's part alone. If it is a metal, as in the DFT that relaxed it, the electrons carry heat too and scatter the phonons, and both are left out.
The potential has no spins, so magnetic order, its heat capacity and its coupling to the lattice are left out.
In S26 67% of the rms force at 600 K isn't harmonic, so its values at that temperature and above are rough.
For Mn in S26 59% of the rms force isn't harmonic at 300 K, so that element's motion is rough from there.
No separate long-range electric term is added to the phonons, so the splitting of longitudinal from transverse optical modes is missing at Γ and rough near it.
The values are for a perfect crystal, and assume that the phase survives at each temperature.

Wall time and hardware
The test of anharmonicity, the third-order constants and phono3py's three runs, in the learned potential, for S26 (18 atoms in the cell): 369 s on one H100 and 20 CPU cores, both shared with up to five other calculations.


The mesh misses the longest sound waves, which its part of the bar doesn't cover. In other structures that left the conductivity
  too low as a rule, most of all when cold. The Lorentzian lines also overstate the terms between branches, by up to 1% of the
  mean at 300 K in a rough test with damped oscillators, and by more when hot.